# HSE06 under pressure for S1: LiGaPdI4

Its self-consistent runs, the preliminary ones and those for corrections included. Energies and band edges depend on the cutoff and k-points, and different programs and functionals share no zero. A gap that is reported also takes in k-points off these meshes
| Program | Functional | Cutoff (eV) | Cell | Å³/atom | k-points | Energy (eV) | Band edges on its mesh (eV) | Pressure (GPa) | Largest force (eV/Å) |
| --- | --- | --- | --- | --- | --- | --- | --- | --- | --- |
| Our DFT code | r2scan+rvv10 | 500 | Li4Pd4Ga4I16 | 30.768 | 12 | −164347.25229 | 6.2451 7.0378 | −0.277 | 0.0006 |
| Our DFT code | r2scan+rvv10 | 500 | Li4Pd4Ga4I16 | 31.206 | 12 | −164347.21877 | 6.0591 6.8608 | −0.515 | 0.0019 |
| Our DFT code | r2scan+rvv10 | 500 | Li4Pd4Ga4I16 | 31.077 | 12 | −164347.23378 | 6.1161 6.9245 | −0.449 | 0.0000 |
| Our DFT code | r2scan+rvv10 | 500 | Li4Pd4Ga4I16 | 30.159 | 12 | −164347.26201 | 6.5124 7.2883 | 0.115 | 0.0023 |
| Our DFT code | r2scan+rvv10 | 500 | Li4Pd4Ga4I16 | 31.389 | 12 | −164347.20324 | 5.9855 6.7955 | −0.610 | 0.0012 |
| Our DFT code | r2scan+rvv10 | 500 | Li4Pd4Ga4I16 | 30.159 | 12 | −164347.26180 | 6.5122 7.2876 | 0.114 | 0.0024 |
| Our DFT code | r2scan+rvv10 | 500 | Li4Pd4Ga4I16 | 31.389 | 12 | −164347.20348 | 5.9856 6.7961 | −0.610 | 0.0011 |
| Our DFT code | hse06 | 500 | Li4Pd4Ga4I16 | 30.768 | 3 | −164154.56338 | 5.9153 7.1453 |  |  |
| Our DFT code | hse06 (U for its start only) | 500 | Li4Pd4Ga4I16 | 30.768 | 3 | −164154.56753 | 5.9153 7.1453 |  |  |
| Our DFT code | r2scan+rvv10 | 500 | Li4Pd4Ga4I16 | 30.159 | 9 | −164347.26169 | 6.5122 7.2876 |  |  |
| Our DFT code | r2scan+rvv10 | 500 | Li4Pd4Ga4I16 | 30.768 | 9 | −164347.25225 | 6.2451 7.0378 |  |  |
| Our DFT code | r2scan+rvv10 | 500 | Li4Pd4Ga4I16 | 31.389 | 9 | −164347.20341 | 5.9856 6.7961 |  |  |
| Our DFT code | hse06 | 500 | Li4Pd4Ga4I16 | 30.159 | 3 | −164154.46497 | 6.1777 7.3739 |  |  |
| Our DFT code | hse06 | 500 | Li4Pd4Ga4I16 | 30.768 | 3 | −164154.56761 | 5.9088 7.1287 |  |  |
| Our DFT code | hse06 | 500 | Li4Pd4Ga4I16 | 31.389 | 3 | −164154.63282 | 5.6477 6.8916 |  |  |
